# A search for the first decomposition for S777: Na2Cu4TeCl8

Its self-consistent runs, the preliminary ones and those for corrections included. Energies and band edges depend on the cutoff and k-points, and different programs and functionals share no zero
| Program | Functional | Cutoff (eV) | Cell | Å³/atom | k-points | Energy (eV) | Pressure (GPa) | Largest force (eV/Å) |
| --- | --- | --- | --- | --- | --- | --- | --- | --- |
| VASP | r2scan+rvv10 (spin) | 500 | Cu1Cl2 | 23.128 | 25 | −24.36504 |  | 0.0871 |
| VASP | r2scan+rvv10 (spin) | 600 | Cu1Cl2 | 21.178 | 25 | −24.38651 | 0.010 | 0.0034 |
| VASP | r2scan+rvv10 (spin) | 600 | Cu1Cl2 | 21.162 | 25 | −24.38641 | 0.023 | 0.0008 |
| VASP | r2scan+rvv10 (spin) | 600 | Cu1Cl2 | 21.162 | 138 | −24.38654 | 0.098 | 0.0012 |
| VASP | r2scan+rvv10 | 500 | Cu1Cl2 | 21.162 | 41 | −24.13623 |  | 0.0245 |
| VASP | r2scan+rvv10 (spin) | 500 | Cu1Cl2 | 21.162 | 41 | −24.38822 |  | 0.0022 |
| VASP | r2scan+rvv10 (spin) | 500 | Cu2Cl4 | 21.162 | 34 | −48.74660 |  | 0.0020 |
| VASP | r2scan+rvv10 (spin) | 500 | Cu2Cl4 | 21.162 | 25 | −48.77504 |  | 0.0049 |
| VASP | r2scan+rvv10 (spin) | 500 | Cu2Cl4 | 21.162 | 32 | −48.78575 |  | 0.0073 |
| VASP | r2scan+rvv10 (spin) | 500 | Cu1Cl2 | 21.162 | 60 | −24.38831 |  | 0.0017 |
| VASP | r2scan+rvv10 (spin) | 500 | Cu2Cl4 | 21.162 | 37 | −48.75330 |  | 0.0093 |
| VASP | r2scan+rvv10 (spin) | 500 | Cu1Cl2 | 21.162 | 46 | −24.38849 |  | 0.0015 |
| VASP | r2scan+rvv10 (spin) | 600 | Cu2Cl4 | 21.162 | 58 | −48.78254 | 0.056 | 0.0100 |
| VASP | r2scan+rvv10 (spin) | 500 | Cl4Cu3 | 20.841 | 8 | −59.62369 |  | 0.0148 |
| VASP | r2scan+rvv10 | 600 | Cl4Cu3 | 20.210 | 12 | −59.58396 | −0.015 | 0.0041 |
| VASP | r2scan+rvv10 (spin) | 500 | Cl4Cu3 | 20.210 | 18 | −59.60930 |  | 0.0197 |
| VASP | r2scan+rvv10 | 500 | Cl4Cu3 | 20.210 | 18 | −59.59861 |  | 0.0186 |
| VASP | r2scan+rvv10 (spin) | 500 | Cl4Cu3 | 20.210 | 18 | −59.60930 |  | 0.0210 |
| VASP | r2scan+rvv10 (spin) | 500 | Cl4Cu3 | 20.210 | 21 | −59.60930 |  | 0.0203 |
| VASP | r2scan+rvv10 (spin) | 600 | Cl4Cu3 | 20.210 | 48 | −59.61347 | 0.206 | 0.0221 |
| VASP | r2scan+rvv10 (spin) | 500 | Na1Cl1 | 21.943 | 10 | −13.30872 |  | 0.0000 |
| VASP | r2scan+rvv10 | 600 | Na1Cl1 | 21.407 | 8 | −13.31157 | 0.001 | 0.0000 |
| VASP | r2scan+rvv10 | 600 | Na1Cl1 | 21.407 | 22 | −13.31333 | 0.087 | 0.0000 |
| VASP | r2scan+rvv10 (spin) | 500 | Cu4Te8Cl4 | 28.560 | 6 | −272.89947 |  | 0.1284 |
| VASP | r2scan+rvv10 | 600 | Cu4Te8Cl4 | 27.335 | 6 | −272.97603 | −0.026 | 0.0181 |
| VASP | r2scan+rvv10 | 600 | Cu4Te8Cl4 | 27.335 | 26 | −272.97171 | −0.023 | 0.0174 |
| VASP | r2scan+rvv10 | 600 | Cu4Te8Cl4 | 27.335 | 18 | −272.97250 | −0.023 | 0.0173 |
| VASP | r2scan+rvv10 (spin) | 500 | Cu5Te4 | 21.335 | 12 | −154.38830 |  | 0.1056 |
| VASP | r2scan+rvv10 | 600 | Cu5Te4 | 20.806 | 16 | −154.39875 | 0.034 | 0.0105 |
| VASP | r2scan+rvv10 (spin) | 500 | Cu5Te4 | 20.806 | 30 | −154.41748 |  | 0.0715 |
| VASP | r2scan+rvv10 | 500 | Cu5Te4 | 20.806 | 30 | −154.41748 |  | 0.0716 |
| VASP | r2scan+rvv10 | 600 | Cu5Te4 | 20.806 | 54 | −154.37438 | 0.063 | 0.0784 |
| VASP | r2scan+rvv10 (spin) | 500 | Cu14Te8 | 19.581 | 6 | −351.24076 |  | 0.0923 |
| VASP | r2scan+rvv10 | 600 | Cu14Te8 | 19.328 | 7 | −351.19745 | 0.057 | 0.0052 |
| VASP | r2scan+rvv10 (spin) | 500 | Cu14Te8 | 19.328 | 14 | −351.20695 |  | 0.0463 |
| VASP | r2scan+rvv10 | 500 | Cu14Te8 | 19.328 | 14 | −351.20696 |  | 0.0451 |
| VASP | r2scan+rvv10 | 600 | Cu14Te8 | 19.328 | 24 | −351.13710 | −0.058 | 0.0392 |
| VASP | r2scan+rvv10 (spin) | 500 | Cl3Cu2 | 21.910 | 15 | −41.83708 |  | 0.0296 |
| VASP | r2scan+rvv10 (spin) | 600 | Cl3Cu2 | 20.993 | 19 | −41.85853 | −0.000 | 0.0129 |
| VASP | r2scan+rvv10 | 500 | Cl3Cu2 | 20.993 | 30 | −41.81674 |  | 0.0560 |
| VASP | r2scan+rvv10 (spin) | 500 | Cl3Cu2 | 20.993 | 30 | −41.85779 |  | 0.0113 |
| VASP | r2scan+rvv10 (spin) | 500 | Cl3Cu2 | 20.993 | 30 | −41.81673 |  | 0.0555 |
| VASP | r2scan+rvv10 (spin) | 500 | Cl6Cu4 | 20.993 | 24 | −83.64888 |  | 0.0557 |
| VASP | r2scan+rvv10 (spin) | 500 | Cl6Cu4 | 20.993 | 22 | −83.65482 |  | 0.0746 |
| VASP | r2scan+rvv10 (spin) | 500 | Cl6Cu4 | 20.993 | 22 | −83.63884 |  | 0.0552 |
| VASP | r2scan+rvv10 (spin) | 600 | Cl3Cu2 | 20.993 | 93 | −41.85837 | 0.052 | 0.0154 |
